# Local structure and the atoms' vibrations: Ce2Zn3Te4F6, polymorph S5

The nominal charges in Ce2Zn3Te4F6 are Ce +4, Zn +2, Te -2 and F -1.

Local structure and the atoms' vibrations of polymorph S5: near contacts, from the learned potential's harmonic phonons
| Pair | Contacts in the primitive cell | Mean length (Å) | Static variance (Å²) | Thermal σ² at 20 K (Å²) | At 300 K | Range of lengths (Å) | Range of σ² at 300 K |
| --- | --- | --- | --- | --- | --- | --- | --- |
| F–F | 72 | 2.841 | 0.0412 | 0.0068 | 0.0146 | 2.593 to 3.317 | 0.0089 to 0.0211 |
| Zn–F | 4 | 2.114 | 0.0006 | 0.0049 | 0.0121 | 2.082 to 2.152 | 0.0093 to 0.0159 |
| Te–F | 55 | 3.641 | 0.0459 | 0.0056 | 0.0220 | 3.173 to 4.057 | 0.0142 to 0.0373 |
| Ce–F | 64 | 2.429 | 0.0035 | 0.0038 | 0.0077 | 2.268 to 2.533 | 0.0044 to 0.0112 |
| Zn–Te | 44 | 2.641 | 0.0036 | 0.0024 | 0.0072 | 2.566 to 2.904 | 0.0045 to 0.0400 |
| Te–Te from 2.73 Å | 4 | 2.780 | 0.0026 | 0.0016 | 0.0044 | 2.731 to 2.865 | 0.0032 to 0.0070 |
| Te–Te from 3.11 Å | 1 | 3.111 | 0.0000 | 0.0029 | 0.0149 | 3.111 to 3.111 | 0.0149 to 0.0149 |

The atoms' vibrations in S5, where β is the reduced partition function ratio for a nominal isotope one unit heavier than the element's mean mass
| Element | Kinetic energy at 300 K (meV) | Mean force constant (N/m) | 1000 ln β per mass unit at 300 K | At 600 K |
| --- | --- | --- | --- | --- |
| F | 44.29 | 86 | 10.66 | 2.74 |
| Zn | 40.49 | 90 | 1.00 | 0.25 |
| Te | 39.91 | 115 | 0.34 | 0.09 |
| Ce | 40.70 | 219 | 0.53 | 0.13 |

Limits and warnings
The motion is harmonic, so the peaks are symmetric. These values have no error bar of their own.
The potential has no spins, so magnetic order, its heat capacity and its coupling to the lattice are left out.
In S5 49% of the rms force at 600 K isn't harmonic, so its values at that temperature and above are rough.
No separate long-range electric term is added to the phonons, so the splitting of longitudinal from transverse optical modes is missing at Γ and rough near it.
The F–F shell has no clear end, as the next distance after 3.317 Å is 3.424 Å.
The Te–F shell has no clear end, as the next distance after 4.057 Å is 4.157 Å.
A shell ends at the widest gap in its distances that begins within 1.35 times the shortest. For loose contacts a small change of structure can move that end far, so their counts and means can't be compared between polymorphs. The F–F contacts stop at 3.317 Å, and the next is at 3.424 Å. The Te–F contacts stop at 4.057 Å, and the next is at 4.157 Å.

Wall time and hardware
The phonons, the pair distributions and the neutron spectra together, in the learned potential, for S5 (60 atoms in the cell): 90 s on one H100 and 20 CPU cores, both shared with up to five other calculations.
